# A pull to the peak of the stress for F2-1: Cs16ScGaFeCoH28

Its self-consistent runs. A gap that is reported also takes in k-points off these meshes
| Program | Functional | Cutoff (eV) | Cell | Å³/atom | k-points | Energy (eV) | Band edges on its mesh (eV) | Pressure (GPa) | Largest force (eV/Å) |
| --- | --- | --- | --- | --- | --- | --- | --- | --- | --- |
| Our DFT code | r2scan+rvv10 (spin) | 500 | Cs16Sc1Fe1Co1Ga1H28 | 23.582 | 10 | −106941.96807 | 3.9749 5.4579 | −0.177 | 0.0005 |
| Our DFT code | r2scan+rvv10 (spin) | 500 | Cs16Sc1Fe1Co1Ga1H28 | 23.818 | 10 | −106941.95025 | 3.9093 5.3920 | −0.257 | 0.0006 |
| Our DFT code | r2scan+rvv10 (spin) | 500 | Cs16Sc1Fe1Co1Ga1H28 | 23.818 | 10 | −106941.95443 | 3.9181 5.4019 | −0.296 | 0.0010 |
| Our DFT code | r2scan+rvv10 (spin) | 500 | Cs16Sc1Fe1Co1Ga1H28 | 23.581 | 10 | −106941.96510 | 3.9742 5.4591 | −0.176 | 0.0008 |
| Our DFT code | r2scan+rvv10 (spin) | 500 | Cs16Sc1Fe1Co1Ga1H28 | 23.581 | 10 | −106941.96092 | 3.9792 5.4645 | −0.169 | 0.0022 |
| Our DFT code | r2scan+rvv10 (spin) | 500 | Cs16Sc1Fe1Co1Ga1H28 | 23.581 | 10 | −106941.96487 | 3.9789 5.4603 | −0.170 | 0.0009 |
| Our DFT code | r2scan+rvv10 (spin) | 500 | Cs16Sc1Fe1Co1Ga1H28 | 23.040 | 10 | −106941.98323 | 4.1311 5.6100 | 0.009 | 0.0006 |
| Our DFT code | r2scan+rvv10 (spin) | 500 | Cs16Sc1Fe1Co1Ga1H28 | 23.193 | 10 | −106941.98554 | 4.0864 5.5681 | −0.057 | 0.0019 |
| Our DFT code | r2scan+rvv10 (spin) | 500 | Cs16Sc1Fe1Co1Ga1H28 | 23.165 | 10 | −106941.98565 | 4.0944 5.5755 | −0.045 | 0.0012 |
| Our DFT code | r2scan+rvv10 (spin) | 500 | Cs16Sc1Fe1Co1Ga1H28 | 22.115 | 10 | −106941.63541 | 4.4173 5.8592 | 0.415 | 0.0019 |
| Our DFT code | r2scan+rvv10 (spin) | 500 | Cs16Sc1Fe1Co1Ga1H28 | 22.711 | 10 | −106941.82195 | 4.2375 5.6607 | 0.035 | 0.0025 |
| Our DFT code | r2scan+rvv10 (spin) | 500 | Cs16Sc1Fe1Co1Ga1H28 | 22.890 | 10 | −106941.89967 | 4.1988 5.6222 | −0.129 | 0.0015 |
| Our DFT code | r2scan+rvv10 (spin) | 500 | Cs16Sc1Fe1Co1Ga1H28 | 22.935 | 10 | −106941.96360 | 4.2022 5.6315 | −0.203 | 0.0009 |
| Our DFT code | r2scan+rvv10 (spin) | 500 | Cs16Sc1Fe1Co1Ga1H28 | 22.898 | 10 | −106941.97342 | 4.2123 5.6439 | −0.143 | 0.0012 |
| Our DFT code | r2scan+rvv10 (spin) | 500 | Cs16Sc1Fe1Co1Ga1H28 | 22.901 | 10 | −106941.99843 | 4.2144 5.6459 | −0.179 | 0.0018 |
| Our DFT code | r2scan+rvv10 (spin) | 500 | Cs16Sc1Fe1Co1Ga1H28 | 22.814 | 10 | −106942.00691 | 4.2417 5.6741 | −0.143 | 0.0007 |
| Our DFT code | r2scan+rvv10 (spin) | 500 | Cs16Sc1Fe1Co1Ga1H28 | 22.666 | 10 | −106942.01245 | 4.2854 5.7190 | −0.068 | 0.0014 |
| Our DFT code | r2scan+rvv10 (spin) | 500 | Cs16Sc1Fe1Co1Ga1H28 | 22.644 | 10 | −106942.01280 | 4.2913 5.7249 | −0.055 | 0.0015 |
| Our DFT code | r2scan+rvv10 (spin) | 500 | Cs16Sc1Fe1Co1Ga1H28 | 22.832 | 10 | −106941.94630 | 4.1903 5.6608 | 0.095 | 0.0009 |
| Our DFT code | r2scan+rvv10 (spin) | 500 | Cs16Sc1Fe1Co1Ga1H28 | 23.289 | 10 | −106941.97023 | 4.0555 5.5351 | −0.095 | 0.0018 |
| Our DFT code | r2scan+rvv10 (spin) | 500 | Cs16Sc1Fe1Co1Ga1H28 | 23.289 | 10 | −106941.97119 | 4.0600 5.5400 | −0.100 | 0.0008 |
| Our DFT code | r2scan+rvv10 (spin) | 500 | Cs16Sc1Fe1Co1Ga1H28 | 23.278 | 10 | −106941.97123 | 4.0633 5.5429 | −0.094 | 0.0007 |
| Our DFT code | r2scan+rvv10 (spin) | 500 | Cs16Sc1Fe1Co1Ga1H28 | 23.390 | 10 | −106941.94736 | 4.0328 5.5110 | −0.137 | 0.0010 |
| Our DFT code | r2scan+rvv10 (spin) | 500 | Cs16Sc1Fe1Co1Ga1H28 | 23.395 | 10 | −106941.94737 | 4.0314 5.5098 | −0.139 | 0.0017 |
| Our DFT code | r2scan+rvv10 (spin) | 500 | Cs16Sc1Fe1Co1Ga1H28 | 23.509 | 10 | −106941.91450 | 4.0003 5.4774 | −0.181 | 0.0012 |
| Our DFT code | r2scan+rvv10 (spin) | 500 | Cs16Sc1Fe1Co1Ga1H28 | 23.622 | 10 | −106941.87312 | 3.9699 5.4459 | −0.219 | 0.0022 |
| Our DFT code | r2scan+rvv10 (spin) | 500 | Cs16Sc1Fe1Co1Ga1H28 | 23.633 | 10 | −106941.87318 | 3.9671 5.4428 | −0.225 | 0.0005 |
| Our DFT code | r2scan+rvv10 (spin) | 500 | Cs16Sc1Fe1Co1Ga1H28 | 23.755 | 10 | −106941.82372 | 3.9343 5.4090 | −0.266 | 0.0019 |
| Our DFT code | r2scan+rvv10 (spin) | 500 | Cs16Sc1Fe1Co1Ga1H28 | 23.875 | 10 | −106941.76661 | 3.9030 5.3766 | −0.303 | 0.0019 |
| Our DFT code | r2scan+rvv10 (spin) | 500 | Cs16Sc1Fe1Co1Ga1H28 | 23.877 | 10 | −106941.76670 | 3.9025 5.3757 | −0.303 | 0.0005 |
| Our DFT code | r2scan+rvv10 (spin) | 500 | Cs16Sc1Fe1Co1Ga1H28 | 23.998 | 10 | −106941.70250 | 3.8713 5.3432 | −0.335 | 0.0011 |
| Our DFT code | r2scan+rvv10 (spin) | 500 | Cs16Sc1Fe1Co1Ga1H28 | 24.117 | 10 | −106941.63174 | 3.8408 5.3113 | −0.362 | 0.0015 |
| Our DFT code | r2scan+rvv10 (spin) | 500 | Cs16Sc1Fe1Co1Ga1H28 | 24.141 | 10 | −106941.63194 | 3.8343 5.3044 | −0.368 | 0.0017 |
| Our DFT code | r2scan+rvv10 (spin) | 500 | Cs16Sc1Fe1Co1Ga1H28 | 24.282 | 10 | −106941.55585 | 3.7992 5.2673 | −0.394 | 0.0023 |
| Our DFT code | r2scan+rvv10 (spin) | 500 | Cs16Sc1Fe1Co1Ga1H28 | 24.305 | 10 | −106941.55632 | 3.7906 5.2579 | −0.393 | 0.0013 |
| Our DFT code | r2scan+rvv10 (spin) | 500 | Cs16Sc1Fe1Co1Ga1H28 | 24.320 | 10 | −106941.55653 | 3.7847 5.2514 | −0.390 | 0.0007 |
| Our DFT code | r2scan+rvv10 (spin) | 500 | Cs16Sc1Fe1Co1Ga1H28 | 24.497 | 10 | −106941.47879 | 3.7366 5.1999 | −0.404 | 0.0015 |
| Our DFT code | r2scan+rvv10 (spin) | 500 | Cs16Sc1Fe1Co1Ga1H28 | 24.519 | 10 | −106941.47970 | 3.7282 5.1909 | −0.402 | 0.0021 |
| Our DFT code | r2scan+rvv10 (spin) | 500 | Cs16Sc1Fe1Co1Ga1H28 | 24.527 | 10 | −106941.48176 | 3.7187 5.1809 | −0.391 | 0.0006 |
| Our DFT code | r2scan+rvv10 (spin) | 500 | Cs16Sc1Fe1Co1Ga1H28 | 24.522 | 10 | −106941.49728 | 3.7035 5.1708 | −0.415 | 0.0020 |
| Our DFT code | r2scan+rvv10 (spin) | 500 | Cs16Sc1Fe1Co1Ga1H28 | 24.432 | 10 | −106941.51331 | 3.7122 5.1888 | −0.479 | 0.0012 |
| Our DFT code | r2scan+rvv10 (spin) | 500 | Cs16Sc1Fe1Co1Ga1H28 | 23.978 | 10 | −106941.57981 | 3.8682 5.3607 | −0.478 | 0.0020 |
| Our DFT code | r2scan+rvv10 (spin) | 500 | Cs16Sc1Fe1Co1Ga1H28 | 23.475 | 10 | −106941.62294 | 4.0183 5.5082 | −0.319 | 0.0019 |
| Our DFT code | r2scan+rvv10 (spin) | 500 | Cs16Sc1Fe1Co1Ga1H28 | 23.148 | 10 | −106941.69589 | 4.1067 5.6016 | −0.228 | 0.0011 |
| Our DFT code | r2scan+rvv10 (spin) | 500 | Cs16Sc1Fe1Co1Ga1H28 | 23.226 | 10 | −106941.71760 | 4.0863 5.5772 | −0.268 | 0.0012 |
| Our DFT code | r2scan+rvv10 (spin) | 500 | Cs16Sc1Fe1Co1Ga1H28 | 23.381 | 10 | −106941.73846 | 4.0596 5.5406 | −0.335 | 0.0013 |
| Our DFT code | r2scan+rvv10 (spin) | 500 | Cs16Sc1Fe1Co1Ga1H28 | 23.297 | 10 | −106941.75670 | 4.0931 5.5694 | −0.289 | 0.0012 |
| Our DFT code | r2scan+rvv10 (spin) | 500 | Cs16Sc1Fe1Co1Ga1H28 | 23.345 | 10 | −106941.76446 | 4.0802 5.5580 | −0.314 | 0.0015 |
| Our DFT code | r2scan+rvv10 (spin) | 500 | Cs16Sc1Fe1Co1Ga1H28 | 23.362 | 10 | −106941.76728 | 4.0814 5.5589 | −0.326 | 0.0022 |
| Our DFT code | r2scan+rvv10 (spin) | 500 | Cs16Sc1Fe1Co1Ga1H28 | 24.713 | 10 | −106941.40354 | 3.6738 5.1342 | −0.431 | 0.0015 |
| Our DFT code | r2scan+rvv10 (spin) | 500 | Cs16Sc1Fe1Co1Ga1H28 | 24.695 | 10 | −106941.43109 | 3.6659 5.1317 | −0.462 | 0.0014 |
| Our DFT code | r2scan+rvv10 (spin) | 500 | Cs16Sc1Fe1Co1Ga1H28 | 24.589 | 10 | −106941.46190 | 3.6793 5.1524 | −0.507 | 0.0023 |
| Our DFT code | r2scan+rvv10 (spin) | 500 | Cs16Sc1Fe1Co1Ga1H28 | 24.105 | 10 | −106941.52859 | 3.8318 5.3194 | −0.483 | 0.0018 |
| Our DFT code | r2scan+rvv10 (spin) | 500 | Cs16Sc1Fe1Co1Ga1H28 | 23.567 | 10 | −106941.58740 | 3.9995 5.4863 | −0.332 | 0.0017 |
| Our DFT code | r2scan+rvv10 (spin) | 500 | Cs16Sc1Fe1Co1Ga1H28 | 23.246 | 10 | −106941.66557 | 4.0858 5.5720 | −0.236 | 0.0008 |
| Our DFT code | r2scan+rvv10 (spin) | 500 | Cs16Sc1Fe1Co1Ga1H28 | 23.210 | 10 | −106941.67071 | 4.1052 5.5943 | −0.291 | 0.0019 |
| Our DFT code | r2scan+rvv10 (spin) | 500 | Cs16Sc1Fe1Co1Ga1H28 | 23.237 | 10 | −106941.70049 | 4.1035 5.5872 | −0.274 | 0.0015 |
| Our DFT code | r2scan+rvv10 (spin) | 500 | Cs16Sc1Fe1Co1Ga1H28 | 23.398 | 10 | −106941.71085 | 4.0694 5.5487 | −0.321 | 0.0011 |
| Our DFT code | r2scan+rvv10 (spin) | 500 | Cs16Sc1Fe1Co1Ga1H28 | 23.399 | 10 | −106941.71129 | 4.0727 5.5511 | −0.321 | 0.0019 |
| Our DFT code | r2scan+rvv10 (spin) | 500 | Cs16Sc1Fe1Co1Ga1H28 | 23.405 | 10 | −106941.71152 | 4.0713 5.5500 | −0.325 | 0.0015 |
| Our DFT code | r2scan+rvv10 (spin) | 500 | Cs16Sc1Fe1Co1Ga1H28 | 24.231 | 10 | −106941.59470 | 3.8089 5.2772 | −0.382 | 0.0010 |
